# Searches of neighbouring compositions: Mg5Zn8Sn5O4F28

DFT here is VASP in r²SCAN+rVV10. “The potential” is a learned interatomic potential.

ZnSn3OF6, as DFT relaxed it:
P-1; a 7.146, b 7.498, c 7.573, α 119.2, β 93.4, γ 98.4
Zn 2i 0.330 0.288 0.136
Sn 2i 0.215 0.749 0.094
Sn 2i 0.244 0.283 0.626
Sn 2i 0.222 0.766 0.634
O 2i 0.801 0.413 0.223
F 2i 0.488 0.139 0.230
F 2i 0.490 0.280 0.920
F 2i 0.474 0.578 0.356
F 2i 0.837 0.573 0.966
F 2i 0.827 0.681 0.638
F 2i 0.818 0.001 0.070
Zn has 6 F at 2.02–2.04 Å; Sn has 3 O/F at 2.08–2.20 Å.

The relaxation of ZnSn3OF6 on the coarser k-mesh, printed by the script:
step   energy/eV  volume/Å³  force/(eV/Å)  pressure/GPa  cycles
   1  -258.64371    354.523         0.402          0.83      12
   2  -258.65675    347.477        0.3916         1.307      11
   3  -258.69329    346.397        0.0588         0.085      13
   4  -258.69005    347.067        0.1037        -0.178      15
   5  -258.69765    346.288        0.0306        -0.008      13

VASP's OSZICAR for ZnSn3OF6, on the final 4×4×4 k-mesh:
       N       E                     dE             d eps       ncg     rms          rms(c)
DAV:   1    -0.258636279308E+03   -0.25864E+03   -0.43687E+00 16136   0.369E+01    0.190E+00
DAV:   2    -0.258635310719E+03    0.96859E-03   -0.95033E-01 15176   0.254E+01    0.104E+00
DAV:   3    -0.258702580806E+03   -0.67270E-01   -0.64629E-01 18528   0.822E+00    0.952E-01
DAV:   4    -0.258714217433E+03   -0.11637E-01   -0.69389E-02 18312   0.390E+00    0.627E-01
DAV:   5    -0.258717791204E+03   -0.35738E-02   -0.23459E-02 17296   0.221E+00    0.742E-02
DAV:   6    -0.258718175319E+03   -0.38411E-03   -0.66530E-03 17336   0.124E+00    0.483E-02
DAV:   7    -0.258718098945E+03    0.76374E-04   -0.17486E-03 18720   0.402E-01    0.280E-02
DAV:   8    -0.258718112742E+03   -0.13798E-04   -0.29828E-04 16496   0.222E-01    0.149E-02
DAV:   9    -0.258718110073E+03    0.26697E-05   -0.48311E-05 12080   0.148E-01
   1 F= -.25871811E+03 E0= -.25871811E+03  d E =-.137093E-18

Zn2Sn2OF6, as DFT relaxed it:
Cc; a 10.247, b 10.467, c 6.072, α 90.0, β 105.1, γ 90.0
Zn 4a 0.047 0.019 0.985
Zn 4a 0.391 0.970 0.902
Sn 4a 0.638 0.160 0.769
Sn 4a 0.327 0.271 0.833
O 4a 0.424 0.880 0.200
F 4a 0.603 0.028 0.489
F 4a 0.373 0.139 0.121
F 4a 0.915 0.996 0.677
F 4a 0.187 0.999 0.799
F 4a 0.535 0.319 0.977
F 4a 0.559 0.294 0.498
Zn has 6 O/F at 1.96–2.25 Å; Sn has 3 or 5 O/F at 2.13–2.48 Å.

The relaxation of Zn2Sn2OF6 on the coarser k-mesh, printed by the script:
step   energy/eV  volume/Å³  force/(eV/Å)  pressure/GPa  cycles
   1  -227.49479    318.547        0.3649         0.671      14
   2  -227.49984    312.211        0.3666         1.432      13
   3  -227.52951    314.464        0.0357          0.06      16

VASP's OSZICAR for Zn2Sn2OF6, on the final 4×3×3 k-mesh:
       N       E                     dE             d eps       ncg     rms          rms(c)
DAV:   1    -0.227371104478E+03   -0.22737E+03   -0.28578E+00  6032   0.490E+01    0.183E+00
DAV:   2    -0.227401771057E+03   -0.30667E-01   -0.13696E+00  5872   0.292E+01    0.111E+00
DAV:   3    -0.227520410476E+03   -0.11864E+00   -0.13394E+00  6352   0.147E+01    0.110E+00
DAV:   4    -0.227549691569E+03   -0.29281E-01   -0.28891E-01  7152   0.511E+00    0.100E+00
DAV:   5    -0.227554520218E+03   -0.48286E-02   -0.19825E-02  5904   0.319E+00    0.521E-01
DAV:   6    -0.227556148976E+03   -0.16288E-02   -0.25766E-02  7168   0.176E+00    0.797E-02
DAV:   7    -0.227556460717E+03   -0.31174E-03   -0.29050E-03  6992   0.800E-01    0.656E-02
DAV:   8    -0.227556484236E+03   -0.23519E-04   -0.67497E-04  6168   0.429E-01    0.445E-02
DAV:   9    -0.227556411053E+03    0.73183E-04   -0.20681E-04  4112   0.352E-01    0.237E-02
DAV:  10    -0.227556286940E+03    0.12411E-03   -0.35628E-04  6496   0.170E-01    0.633E-03
DAV:  11    -0.227556271720E+03    0.15221E-04   -0.24429E-05  3896   0.922E-02    0.424E-03
DAV:  12    -0.227556273335E+03   -0.16147E-05   -0.48639E-06  2792   0.463E-02
   1 F= -.22755627E+03 E0= -.22755627E+03  d E =-.510831E-31

MgZnSn2OF6, as DFT relaxed it:
Pc; a 6.390, b 3.985, c 12.660, α 90.0, β 110.4, γ 90.0
Mg 2a 0.489 0.733 0.130
Zn 2a 0.490 0.228 0.321
Sn 2a 0.951 0.161 0.097
Sn 2a 0.074 0.592 0.360
O 2a 0.157 0.236 0.261
F 2a 0.825 0.734 0.187
F 2a 0.823 0.245 0.363
F 2a 0.483 0.272 0.477
F 2a 0.491 0.234 0.146
F 2a 0.512 0.734 0.292
F 2a 0.163 0.746 0.088
Mg has 6 F at 1.92–2.01 Å; Zn has 6 O/F at 2.00–2.22 Å; Sn has 3 O/F at 2.06–2.34 Å.

The relaxation of MgZnSn2OF6 on the coarser k-mesh, printed by the script:
step   energy/eV  volume/Å³  force/(eV/Å)  pressure/GPa  cycles
   1  -226.08986    304.857        0.3561         0.453      13
   2  -226.08738    298.798        0.3642         1.583      13
   3  -226.11799    302.207         0.033         0.156      13

VASP's OSZICAR for MgZnSn2OF6, on the final 6×4×2 k-mesh:
       N       E                     dE             d eps       ncg     rms          rms(c)
DAV:   1    -0.226122706566E+03   -0.22612E+03   -0.44496E+00 11264   0.292E+01    0.198E+00
DAV:   2    -0.226086709671E+03    0.35997E-01   -0.49674E-01  9472   0.232E+01    0.948E-01
DAV:   3    -0.226113748420E+03   -0.27039E-01   -0.24235E-01 11328   0.417E+00    0.642E-01
DAV:   4    -0.226119159070E+03   -0.54107E-02   -0.26159E-02 11328   0.223E+00    0.508E-01
DAV:   5    -0.226121325223E+03   -0.21662E-02   -0.13251E-02 11328   0.122E+00    0.838E-02
DAV:   6    -0.226121465114E+03   -0.13989E-03   -0.18216E-03 11248   0.654E-01    0.562E-02
DAV:   7    -0.226121375309E+03    0.89805E-04   -0.63158E-04 11312   0.251E-01    0.200E-02
DAV:   8    -0.226121300621E+03    0.74688E-04   -0.16110E-04  9320   0.122E-01    0.781E-03
DAV:   9    -0.226121294467E+03    0.61548E-05   -0.16891E-05  5848   0.688E-02
   1 F= -.22612129E+03 E0= -.22612129E+03  d E =-.107719E-22

ZnSn3O2F4, as DFT relaxed it:
P-1; a 5.523, b 7.865, c 8.084, α 112.9, β 93.6, γ 91.5
Zn 2i 0.910 0.604 0.374
Sn 2i 0.241 0.976 0.634
Sn 2i 0.826 0.283 0.909
Sn 2i 0.358 0.327 0.217
O 2i 0.968 0.163 0.640
O 2i 0.922 0.531 0.855
F 2i 0.761 0.471 0.513
F 2i 0.842 0.871 0.070
F 2i 0.573 0.595 0.260
F 2i 0.960 0.804 0.672
Zn has 5 O/F at 1.98–2.18 Å; Sn has 4 or 5 O/F at 2.12–2.41 Å.

The relaxation of ZnSn3O2F4 on the coarser k-mesh, printed by the script:
step   energy/eV  volume/Å³  force/(eV/Å)  pressure/GPa  cycles
   1  -249.64433    326.873        0.3865          0.79      17
   2  -249.64838    320.378        0.3825         1.342      11
   3  -249.67496    322.476        0.0346         0.094      12
   4  -249.67606    322.398        0.0176        -0.009      12

VASP's OSZICAR for ZnSn3O2F4, on the final 4×3×3 k-mesh:
       N       E                     dE             d eps       ncg     rms          rms(c)
DAV:   1    -0.249713103174E+03   -0.24971E+03   -0.39354E+00  9120   0.385E+01    0.272E+00
DAV:   2    -0.249642922859E+03    0.70180E-01   -0.72546E-01  9120   0.172E+01    0.123E+00
DAV:   3    -0.249668306091E+03   -0.25383E-01   -0.27494E-01  9120   0.663E+00    0.918E-01
DAV:   4    -0.249673997626E+03   -0.56915E-02   -0.41740E-02  8984   0.400E+00    0.792E-01
DAV:   5    -0.249677676143E+03   -0.36785E-02   -0.23226E-02  9120   0.186E+00    0.185E-01
DAV:   6    -0.249677113695E+03    0.56245E-03   -0.41050E-03  9088   0.125E+00    0.592E-02
DAV:   7    -0.249676978323E+03    0.13537E-03   -0.14096E-03  9072   0.492E-01    0.340E-02
DAV:   8    -0.249676773700E+03    0.20462E-03   -0.26167E-04  8008   0.241E-01    0.179E-02
DAV:   9    -0.249676576443E+03    0.19726E-03   -0.91787E-05  6168   0.859E-02    0.788E-03
DAV:  10    -0.249676544700E+03    0.31743E-04   -0.15837E-05  4304   0.906E-02    0.337E-03
DAV:  11    -0.249676518298E+03    0.26401E-04   -0.52607E-06  3648   0.590E-02    0.370E-03
DAV:  12    -0.249676526142E+03   -0.78440E-05   -0.40004E-06  3576   0.472E-02    0.188E-03
DAV:  13    -0.249676527954E+03   -0.18113E-05   -0.32166E-06  3424   0.412E-02
   1 F= -.24967653E+03 E0= -.24967653E+03  d E =-.125612E-27

The lowest states of the two searches for MgSn2OF4, in the potential:
group  atoms  Å³/atom  meV/atom
P-1       32    14.89       0.0
C2/c      16    13.92       0.3
P1        32    14.38       1.0
P1        16    14.71       3.8
P1        32    14.18       9.3
P-1       16    15.73       9.6
P1        32    14.94      10.2
C2/c      16    15.71      11.8
Cmcm      16    15.89      13.3
P1        16    15.81      16.0
P1        32    15.28      20.3
P1        32    15.37      21.2

The lowest of them:
P-1; a 7.453, b 7.469, c 9.002, α 101.8, β 100.6, γ 96.2
Mg 2i 0.738 0.238 0.996
Mg 2i 0.253 0.250 0.998
Sn 2i 0.585 0.575 0.364
Sn 2i 0.052 0.523 0.275
Sn 2i 0.089 0.069 0.364
Sn 2i 0.608 0.093 0.362
O 2i 0.121 0.879 0.508
O 2i 0.592 0.359 0.483
F 2i 0.018 0.272 0.082
F 2i 0.821 0.524 0.084
F 2i 0.346 0.416 0.214
F 2i 0.805 0.275 0.800
F 2i 0.512 0.726 0.060
F 2i 0.284 0.026 0.068
F 2i 0.876 0.885 0.213
F 2i 0.281 0.762 0.783
Mg has 6 F at 1.91–2.10 Å; Sn has 3 O/F at 2.05–2.23 Å.

The lowest states of the two searches for Zn2Sn2OF6, in the potential:
group  atoms  Å³/atom  meV/atom
Cc        22    14.48       0.0
P21       22    14.61       1.4
P1        22    14.53       6.7
C2        22    14.16       7.4
P1        22    14.54       8.6
P1        22    14.54       8.6
P1        22    14.50       9.5
P1        22    14.57      10.8
P1        44    14.38      11.0
P1        22    13.96      11.1
P1        22    14.11      11.2
P1        22    14.62      11.9

The lowest of them:
Cc; a 10.287, b 10.548, c 6.078, α 90.0, β 105.0, γ 90.0
Zn 4a 0.048 0.018 0.987
Zn 4a 0.389 0.970 0.900
Sn 4a 0.635 0.159 0.764
Sn 4a 0.330 0.270 0.838
O 4a 0.423 0.879 0.199
F 4a 0.598 0.033 0.481
F 4a 0.373 0.136 0.118
F 4a 0.919 0.998 0.681
F 4a 0.188 0.999 0.801
F 4a 0.534 0.319 0.975
F 4a 0.563 0.297 0.505
Zn has 6 O/F at 1.96–2.23 Å; Sn has 3 O/F at 2.11–2.17 Å.

The lowest states of the two searches for MgZnSn2OF6, in the potential:
group  atoms  Å³/atom  meV/atom
Pc        22    13.86       0.0
P1        11    13.83       2.3
P1        22    13.82       3.1
P1        22    13.78       5.8
P1        22    13.89       6.6
P1        22    13.90       7.1
P-1       22    15.62       9.8
P-1       22    15.04      14.8
P-1       44    15.49      14.8
P-1       22    15.52      15.0
P1        22    14.24      18.8
P1        22    14.10      19.0

The lowest of them:
Pc; a 6.436, b 3.979, c 12.674, α 90.0, β 110.1, γ 90.0
Mg 2a 0.510 0.734 0.871
Zn 2a 0.510 0.229 0.679
Sn 2a 0.043 0.156 0.900
Sn 2a 0.932 0.588 0.642
O 2a 0.843 0.236 0.738
F 2a 0.175 0.734 0.813
F 2a 0.180 0.246 0.638
F 2a 0.512 0.266 0.523
F 2a 0.510 0.235 0.853
F 2a 0.492 0.735 0.710
F 2a 0.835 0.749 0.913
Mg has 6 F at 1.92–2.03 Å; Zn has 6 O/F at 1.98–2.21 Å; Sn has 3 O/F at 2.04–2.32 Å.

The lowest states of the two searches for Mg2Zn2Sn2OF10, in the potential:
group  atoms  Å³/atom  meV/atom
P1        17    12.99       0.0
P1        34    12.97       2.9
P1        34    13.00       3.3
P1        34    12.94       4.5
P1        17    12.90       6.0
P1        34    12.96       6.0
P1        17    12.50      13.9
P1        34    12.43      14.1
P1        17    13.14      14.3
P1        34    12.62      16.2
P1        34    12.44      16.3
P1        34    12.45      16.4

The lowest of them:
P1; a 6.371, b 6.409, c 6.677, α 108.7, β 106.7, γ 108.5
Mg 0.156 0.235 0.807
Mg 0.471 0.957 0.713
Zn 0.270 0.904 0.102
Zn 0.950 0.164 0.163
Sn 0.784 0.699 0.267
Sn 0.722 0.513 0.688
O 0.910 0.799 0.039
F 0.266 0.234 0.126
F 0.459 0.637 0.628
F 0.013 0.140 0.467
F 0.142 0.900 0.699
F 0.508 0.327 0.843
F 0.575 0.027 0.051
F 0.988 0.501 0.264
F 0.214 0.569 0.928
F 0.416 0.987 0.429
F 0.831 0.115 0.812
Mg has 6 F at 1.89–2.15 Å; Zn has 5 or 6 O/F at 1.92–2.12 Å; Sn has 3 O/F at 2.06–2.39 Å.

The lowest states of the two searches for ZnSn3O2F4, in the potential:
group  atoms  Å³/atom  meV/atom
P-1       20    16.34       0.0
P-1       20    16.37       0.1
P-1       20    16.51       0.1
Pna21     40    16.53       7.3
Pna21     40    16.53       7.3
P1        10    17.25       7.9
P1        10    17.25       7.9
Pc        60    16.48       8.1
Pc        60    16.48       8.1
P21       40    16.59       8.5
P1        60    16.57       8.7
P21       40    16.49       9.1

The lowest of them:
P-1; a 5.564, b 7.885, c 8.119, α 112.8, β 94.0, γ 91.9
Zn 2i 0.909 0.604 0.374
Sn 2i 0.235 0.978 0.635
Sn 2i 0.830 0.282 0.906
Sn 2i 0.353 0.333 0.220
O 2i 0.968 0.162 0.638
O 2i 0.924 0.528 0.854
F 2i 0.765 0.471 0.514
F 2i 0.843 0.865 0.071
F 2i 0.576 0.594 0.262
F 2i 0.961 0.806 0.671
Zn has 5 O/F at 1.99–2.17 Å; Sn has 3 or 4 O/F at 2.10–2.31 Å.

The lowest states of the two searches for Zn2Sn3O2F6, in the potential:
group  atoms  Å³/atom  meV/atom
P1        26    15.92       0.0
P1        13    16.24       0.7
P1        13    16.24       0.7
P1        26    15.72       2.9
P1        26    16.26       3.5
P1        26    15.74       4.1
P1        26    15.64       4.2
P1        26    15.64       4.2
P1        13    17.59       4.4
P1        13    16.68       7.4
P1        13    15.58       8.4
P1        13    15.72      10.6

The lowest of them:
P1; a 5.305, b 7.959, c 10.388, α 74.4, β 78.5, γ 87.9
Zn 0.529 0.820 0.290
Zn 0.128 0.158 0.789
Zn 0.039 0.928 0.114
Zn 0.926 0.542 0.527
Sn 0.472 0.329 0.441
Sn 0.578 0.194 0.024
Sn 0.633 0.813 0.971
Sn 0.294 0.628 0.741
Sn 0.927 0.938 0.545
Sn 0.980 0.491 0.139
O 0.804 0.727 0.151
O 0.996 0.686 0.639
O 0.878 0.042 0.952
O 0.394 0.943 0.114
F 0.776 0.766 0.423
F 0.090 0.682 0.923
F 0.454 0.128 0.850
F 0.899 0.443 0.368
F 0.599 0.394 0.597
F 0.772 0.055 0.214
F 0.343 0.589 0.406
F 0.267 0.942 0.403
F 0.118 0.317 0.599
F 0.326 0.577 0.149
F 0.185 0.978 0.683
F 0.095 0.388 0.839
Zn has 4 to 6 O/F at 1.89–2.18 Å; Sn has 3 or 4 O/F at 2.02–2.39 Å.

The lowest of them:
Pmc21; a 5.439, b 7.780, c 9.197, α 90.0, β 90.0, γ 90.0
Mg 2b 0.500 0.750 0.000
Zn 2b 0.500 0.621 0.612
Zn 2b 0.500 0.879 0.388
Sn 2a 0.000 0.057 0.090
Sn 2a 0.000 0.444 0.910
O 4c 0.242 0.750 0.500
F 2b 0.500 0.623 0.817
F 2b 0.500 0.878 0.183
F 4c 0.742 0.920 0.927
F 4c 0.742 0.581 0.073
Mg has 6 F at 1.95–1.98 Å; Zn has 5 O/F at 1.89–2.08 Å; Sn has 4 O/F at 2.16–2.31 Å.

The lowest states of the two searches for ZnSn3OF6, in the potential:
group  atoms  Å³/atom  meV/atom
P-1       22    16.11       0.0
P-1       22    16.11       0.0
P-1       22    16.14       0.1
P-1       22    16.14       0.1
P-3       22    16.24       0.5
P-3       22    16.24       0.5
P63       22    17.62       5.8
P31c      22    17.59       7.0
P1        22    16.05       7.8
P1        22    16.07       7.8
P-1       22    16.25       9.5
P-1       22    16.54      11.1

The lowest of them:
P-1; a 7.227, b 7.539, c 7.614, α 119.4, β 93.1, γ 97.9
Zn 2i 0.333 0.290 0.137
Sn 2i 0.217 0.744 0.093
Sn 2i 0.247 0.288 0.622
Sn 2i 0.224 0.771 0.643
O 2i 0.802 0.411 0.223
F 2i 0.492 0.147 0.236
F 2i 0.495 0.278 0.924
F 2i 0.476 0.577 0.351
F 2i 0.830 0.571 0.965
F 2i 0.820 0.677 0.635
F 2i 0.811 0.997 0.065
Zn has 6 F at 2.01–2.04 Å; Sn has 3 O/F at 2.07–2.16 Å.
